# Searches of neighbouring compositions: Ba3Sr2PbSe6O18

DFT here is VASP in r²SCAN+rVV10. “The potential” is a learned interatomic potential.

Ba2SrPbSe4O12, as DFT relaxed it:
P21; a 9.134, b 5.559, c 13.337, α 90.0, β 106.8, γ 90.0
Ba 2a 0.419 0.253 0.854
Ba 2a 0.579 0.749 0.646
Sr 2a 0.077 0.756 0.650
Pb 2a 0.928 0.259 0.849
Se 2a 0.719 0.751 0.921
Se 2a 0.791 0.253 0.580
Se 2a 0.204 0.756 0.919
Se 2a 0.274 0.239 0.576
O 2a 0.329 0.009 0.664
O 2a 0.147 0.989 0.832
O 2a 0.598 0.258 0.565
O 2a 0.397 0.759 0.937
O 2a 0.150 0.518 0.835
O 2a 0.847 0.010 0.660
O 2a 0.661 0.516 0.837
O 2a 0.317 0.485 0.656
O 2a 0.854 0.483 0.667
O 2a 0.081 0.221 0.547
O 2a 0.668 0.990 0.839
O 2a 0.911 0.739 0.947
Ba has 9 O at 2.71–3.05 Å; Sr has 8 O at 2.57–2.93 Å; Pb has 8 O at 2.54–2.99 Å; Se has 3 O at 1.70–1.71 Å.

The relaxation of Ba2SrPbSe4O12 on the coarser k-mesh, printed by the script:
step   energy/eV  volume/Å³  force/(eV/Å)  pressure/GPa  cycles
   1  -586.31831    644.079         0.668          1.77      13
   2  -586.30268    657.035        0.6512          0.68      12
   3  -586.38423    649.065        0.0494        -0.058      12
   4  -586.37199    648.352        0.1776         -0.15      12
   5  -586.38857    648.337        0.0325         0.001      11

VASP's OSZICAR for Ba2SrPbSe4O12, on the final 4×3×2 k-mesh:
       N       E                     dE             d eps       ncg     rms          rms(c)
DAV:   1    -0.586644889509E+03   -0.58664E+03   -0.93046E+00  7128   0.205E+01    0.136E+01
DAV:   2    -0.586424442555E+03    0.22045E+00   -0.12092E+00  8112   0.786E+00    0.864E+00
DAV:   3    -0.586404462502E+03    0.19980E-01   -0.34633E-01  8184   0.382E+00    0.115E+00
DAV:   4    -0.586395873590E+03    0.85889E-02   -0.10294E-01  7728   0.190E+00    0.973E-01
DAV:   5    -0.586394115186E+03    0.17584E-02   -0.27227E-02  7432   0.701E-01    0.356E-01
DAV:   6    -0.586393851711E+03    0.26347E-03   -0.66230E-03  8176   0.432E-01    0.170E-01
DAV:   7    -0.586393682845E+03    0.16887E-03   -0.15552E-03  7840   0.187E-01    0.113E-01
DAV:   8    -0.586393484781E+03    0.19806E-03   -0.51635E-04  8000   0.174E-01    0.614E-02
DAV:   9    -0.586393487941E+03   -0.31600E-05   -0.28245E-04  6960   0.657E-02    0.245E-02
DAV:  10    -0.586393481286E+03    0.66551E-05   -0.35773E-05  4656   0.392E-02
   1 F= -.58639348E+03 E0= -.58639348E+03  d E =-.104768E-85

BaSeO3, as DFT relaxed it:
P21/m; a 4.688, b 5.627, c 6.776, α 90.0, β 106.8, γ 90.0
Ba 2e 0.342 0.750 0.708
Se 2e 0.932 0.250 0.840
O 4f 0.178 0.985 0.322
O 2e 0.692 0.750 0.121
Ba has 9 O at 2.76–3.06 Å; Se has 3 O at 1.70–1.71 Å.

The relaxation of BaSeO3 on the coarser k-mesh, printed by the script:
step   energy/eV  volume/Å³  force/(eV/Å)  pressure/GPa  cycles
   1  -138.81237    174.856        0.0666        -0.788       8
   2  -138.82493    171.378        0.0679         0.143       9
   3  -138.82684    171.151        0.0089         0.019      10

VASP's OSZICAR for BaSeO3, on the final 5×4×4 k-mesh:
       N       E                     dE             d eps       ncg     rms          rms(c)
DAV:   1    -0.138887655779E+03   -0.13889E+03   -0.27741E+00  4856   0.196E+01    0.197E+00
DAV:   2    -0.138828167714E+03    0.59488E-01   -0.24208E-01  5904   0.640E+00    0.734E-01
DAV:   3    -0.138828961170E+03   -0.79346E-03   -0.40003E-02  4944   0.132E+00    0.392E-01
DAV:   4    -0.138828215352E+03    0.74582E-03   -0.11086E-02  5976   0.992E-01    0.187E-01
DAV:   5    -0.138827770950E+03    0.44440E-03   -0.22244E-03  5088   0.526E-01    0.739E-02
DAV:   6    -0.138827818740E+03   -0.47789E-04   -0.64974E-04  5736   0.182E-01    0.454E-02
DAV:   7    -0.138827834367E+03   -0.15627E-04   -0.10883E-04  5248   0.121E-01    0.152E-02
DAV:   8    -0.138827828926E+03    0.54409E-05   -0.12386E-05  4136   0.556E-02    0.416E-03
DAV:   9    -0.138827827970E+03    0.95586E-06   -0.35058E-06  3056   0.196E-02
   1 F= -.13882783E+03 E0= -.13882783E+03  d E =-.379288E-20

The lowest states of the two searches for Ba2SrPbSe4O12, in the potential:
group  atoms  Å³/atom  meV/atom
P21       40    16.10       0.0
P21       40    16.10       0.6
P21       40    16.09       0.7
P1        20    16.09       0.7
P1        20    16.09       0.7
P1        20    16.08       0.7
Pm        20    16.09       0.7
P1        40    16.16       0.7
P1        20    16.17       0.8
P1        40    16.16       1.2
P1        20    16.19       1.8
Pc        40    16.11       1.9

The lowest of them:
P21; a 9.102, b 5.548, c 13.333, α 90.0, β 107.0, γ 90.0
Ba 2a 0.419 0.752 0.854
Ba 2a 0.579 0.250 0.647
Sr 2a 0.077 0.259 0.650
Pb 2a 0.929 0.762 0.849
Se 2a 0.719 0.248 0.921
Se 2a 0.790 0.754 0.581
Se 2a 0.204 0.257 0.919
Se 2a 0.274 0.740 0.577
O 2a 0.331 0.511 0.663
O 2a 0.147 0.489 0.833
O 2a 0.598 0.759 0.565
O 2a 0.396 0.258 0.937
O 2a 0.149 0.019 0.836
O 2a 0.846 0.513 0.661
O 2a 0.661 0.016 0.837
O 2a 0.315 0.985 0.656
O 2a 0.853 0.983 0.667
O 2a 0.081 0.716 0.547
O 2a 0.669 0.488 0.840
O 2a 0.911 0.235 0.947
Ba has 9 O at 2.70–3.05 Å; Sr has 8 O at 2.57–2.89 Å; Pb has 8 O at 2.51–2.95 Å; Se has 3 O at 1.68–1.70 Å.

The lowest states of the two searches for Ba3Sr2PbSe5O16, in the potential:
group  atoms  Å³/atom  meV/atom
P1        27    17.79       0.0
P1        54    17.74       3.9
P1        27    17.34       5.9
P1        27    17.72       5.9
P1        27    17.95       7.3
P1        54    18.04       7.4
P1        27    17.59       7.9
P1        27    18.30       7.9
P1        27    17.21       8.0
P1        27    17.31       8.0
P1        27    18.45       9.7
P1        54    17.37      10.6

The lowest of them:
P1; a 7.146, b 7.357, c 10.199, α 70.0, β 74.0, γ 77.8
Ba 0.665 0.609 0.556
Ba 0.819 0.870 0.067
Ba 0.893 0.168 0.318
Sr 0.114 0.714 0.667
Sr 0.173 0.220 0.641
Pb 0.310 0.301 0.934
Se 0.140 0.621 0.300
Se 0.412 0.107 0.332
Se 0.735 0.058 0.680
Se 0.317 0.838 0.931
Se 0.787 0.462 0.942
O 0.595 0.919 0.325
O 0.996 0.527 0.956
O 0.945 0.542 0.279
O 0.169 0.059 0.912
O 0.490 0.235 0.410
O 0.078 0.863 0.237
O 0.090 0.573 0.480
O 0.228 0.007 0.467
O 0.865 0.434 0.777
O 0.372 0.832 0.761
O 0.777 0.239 0.061
O 0.512 0.892 0.964
O 0.908 0.971 0.779
O 0.801 0.899 0.582
O 0.355 0.420 0.713
O 0.837 0.254 0.559
Ba has 8 O at 2.62–3.15 Å; Sr has 8 or 9 O at 2.46–2.92 Å; Pb has 3 O at 2.08–2.50 Å; Se has 3 O at 1.67–1.73 Å.

The lowest states of the two searches for Ba2Sr2PbSe5O15, in the potential:
group  atoms  Å³/atom  meV/atom
P1        50    15.91       0.0
P1        50    15.90       0.1
P1        50    15.90       0.2
P1        50    15.91       0.3
P1        50    15.91       0.3
P1        50    15.91       0.5
P-1       50    15.93       0.8
P1        50    15.91       0.9
P1        50    15.91       1.0
P1        50    15.91       1.1
P1        50    15.90       1.2
P1        50    15.89       1.2

The lowest of them:
P1; a 8.656, b 8.806, c 10.599, α 94.6, β 98.0, γ 93.5
Ba 0.558 0.850 0.655
Ba 0.045 0.751 0.545
Ba 0.955 0.244 0.453
Ba 0.643 0.355 0.747
Sr 0.352 0.652 0.250
Sr 0.855 0.550 0.146
Sr 0.753 0.061 0.053
Sr 0.445 0.148 0.345
Pb 0.265 0.953 0.956
Pb 0.146 0.452 0.852
Se 0.086 0.921 0.249
Se 0.118 0.280 0.144
Se 0.284 0.125 0.655
Se 0.319 0.472 0.547
Se 0.475 0.324 0.059
Se 0.521 0.685 0.950
Se 0.679 0.520 0.447
Se 0.711 0.871 0.340
Se 0.884 0.724 0.862
Se 0.925 0.082 0.754
O 0.136 0.466 0.115
O 0.261 0.928 0.194
O 0.067 0.736 0.280
O 0.941 0.271 0.196
O 0.138 0.009 0.398
O 0.072 0.189 0.996
O 0.334 0.649 0.497
O 0.451 0.128 0.588
O 0.269 0.944 0.697
O 0.149 0.474 0.611
O 0.344 0.228 0.797
O 0.262 0.362 0.408
O 0.537 0.873 0.924
O 0.654 0.339 0.012
O 0.466 0.137 0.091
O 0.349 0.678 0.009
O 0.506 0.410 0.208
O 0.472 0.602 0.799
O 0.727 0.050 0.294
O 0.850 0.524 0.385
O 0.657 0.336 0.481
O 0.537 0.872 0.396
O 0.738 0.610 0.595
O 0.664 0.759 0.202
O 0.943 0.268 0.718
O 0.058 0.730 0.807
O 0.873 0.540 0.900
O 0.754 0.077 0.814
O 0.919 0.822 0.007
O 0.867 0.993 0.606
Ba has 9 O at 2.74–3.01 Å; Sr has 7 to 9 O at 2.55–3.00 Å; Pb has 7 or 8 O at 2.51–2.96 Å; Se has 3 O at 1.68–1.71 Å.

The lowest states of the two searches for Ba2Sr2PbSe4O13, in the potential:
group  atoms  Å³/atom  meV/atom
P1        22    17.17       0.0
P1        22    17.10       5.7
P1        44    16.37       6.6
P1        44    16.45       6.7
P1        44    16.36       6.8
P1        44    16.50       7.4
P1        44    16.46       7.7
P1        44    16.66       7.8
P1        44    17.25       8.8
P1        44    17.12       9.0
P1        44    17.29       9.2
P1        44    17.33       9.5

The lowest of them:
P1; a 7.135, b 7.294, c 7.513, α 81.3, β 88.4, γ 77.8
Ba 0.225 0.577 0.073
Ba 0.648 0.205 0.406
Sr 0.776 0.477 0.861
Sr 0.512 0.960 0.949
Pb 0.360 0.742 0.555
Se 0.761 0.653 0.307
Se 0.948 0.963 0.778
Se 0.176 0.315 0.596
Se 0.173 0.114 0.230
O 0.633 0.877 0.286
O 0.758 0.149 0.792
O 0.365 0.134 0.655
O 0.364 0.210 0.147
O 0.694 0.554 0.513
O 0.131 0.434 0.771
O 0.980 0.284 0.153
O 0.868 0.784 0.912
O 0.920 0.919 0.569
O 0.189 0.942 0.102
O 0.452 0.680 0.825
O 0.630 0.560 0.172
O 0.288 0.459 0.448
Ba has 8 or 9 O at 2.57–3.09 Å; Sr has 7 O at 2.47–2.70 Å; Pb has 2 O at 2.10–2.48 Å; Se has 3 O at 1.67–1.72 Å.

The lowest states of the two searches for Ba2SrPbSe5O14, in the potential:
group  atoms  Å³/atom  meV/atom
P1        23    16.69       0.0
P1        23    16.60       1.1
P1        23    16.76       3.0
P1        46    16.66       3.1
P1        46    16.75       4.6
P1        46    16.64       5.8
P1        46    16.34       7.8
P1        46    16.46       9.1
P1        46    16.23      10.1
P1        46    16.58      11.1
P1        46    16.21      11.4
P1        46    16.40      11.7

The lowest of them:
P1; a 4.534, b 9.741, c 9.750, α 112.8, β 91.6, γ 102.8
Ba 0.228 0.962 0.935
Ba 0.988 0.422 0.689
Sr 0.818 0.018 0.319
Pb 0.120 0.681 0.354
Se 0.490 0.303 0.317
Se 0.680 0.687 0.011
Se 0.394 0.082 0.605
Se 0.627 0.735 0.647
Se 0.837 0.325 0.036
O 0.363 0.236 0.572
O 0.270 0.763 0.642
O 0.338 0.112 0.235
O 0.027 0.679 0.955
O 0.817 0.138 0.976
O 0.672 0.689 0.464
O 0.516 0.339 0.149
O 0.685 0.869 0.028
O 0.256 0.939 0.426
O 0.562 0.566 0.661
O 0.665 0.345 0.897
O 0.767 0.095 0.597
O 0.851 0.313 0.369
O 0.733 0.726 0.197
Ba has 7 or 8 O at 2.69–2.92 Å; Sr has 8 O at 2.55–2.84 Å; Pb has 5 O at 2.26–2.67 Å; Se has 3 O at 1.64–1.85 Å.

The lowest states of the two searches for Ba2SrPbSe3O10, in the potential:
group  atoms  Å³/atom  meV/atom
P1        17    19.02       0.0
P1        17    19.02       0.0
P1        17    17.92       0.4
P1        17    17.92       0.4
P1        34    18.63       0.9
P1        34    18.80       2.2
P1        34    18.89       3.2
P1        34    17.95       4.1
P1        34    18.21       4.2
P1        17    19.02       4.6
P1        34    18.93       6.9
P1        17    17.96       8.7

The lowest of them:
P1; a 5.454, b 7.330, c 8.870, α 79.3, β 89.4, γ 68.4
Ba 0.644 0.418 0.302
Ba 0.932 0.829 0.138
Sr 0.360 0.990 0.451
Pb 0.559 0.678 0.867
Se 0.053 0.574 0.525
Se 0.212 0.221 0.073
Se 0.863 0.079 0.715
O 0.052 0.121 0.209
O 0.244 0.685 0.427
O 0.045 0.467 0.069
O 0.189 0.938 0.713
O 0.760 0.700 0.422
O 0.752 0.078 0.539
O 0.499 0.164 0.176
O 0.452 0.739 0.080
O 0.143 0.358 0.460
O 0.752 0.925 0.839
Ba has 8 O at 2.64–3.07 Å; Sr has 7 O at 2.47–2.77 Å; Pb has 3 O at 2.05–2.41 Å; Se has 3 O at 1.68–1.70 Å.
